# Thermodynamic integration for TlHg3: Na4Tl2Zn12Ag3Hg3Au36

Its self-consistent runs, the preliminary ones and those for corrections included. Energies and band edges depend on the program, functional, cutoff and k-points. VASP's pressures are less well converged than its energies
| Program | Functional | Cutoff (eV) | Cell | Å³/atom | k-points | Energy (eV) | Pressure (GPa) | Largest force (eV/Å) |
| --- | --- | --- | --- | --- | --- | --- | --- | --- |
| VASP | r2scan+rvv10 | 600 | Hg3Tl1 | 26.389 | 28 | −198.83882 | −0.364 | 0.0000 |
| VASP | r2scan+rvv10 | 600 | Hg24Tl8 | 31.898 | 14 | −1583.56393 | −0.025 | 1.5534 |
| VASP | r2scan+rvv10 | 600 | Hg12Tl4 | 26.340 | 36 | −794.90214 | 0.282 | 0.4102 |
| VASP | r2scan+rvv10 | 600 | Hg18Tl6 | 33.926 | 16 | −1187.39646 | −1.383 | 1.7501 |
| VASP | r2scan+rvv10 | 600 | Hg12Tl4 | 27.518 | 25 | −793.89571 | 0.391 | 1.1814 |
| VASP | r2scan+rvv10 | 600 | Hg24Tl8 | 32.996 | 14 | −1583.55551 | −0.817 | 1.7177 |
| VASP | r2scan+rvv10 | 600 | Hg12Tl4 | 29.305 | 36 | −794.05850 | −1.777 | 0.5048 |
| VASP | r2scan+rvv10 | 600 | Hg18Tl6 | 30.321 | 16 | −1189.27549 | −0.545 | 0.9909 |
| VASP | r2scan+rvv10 | 600 | Hg12Tl4 | 27.375 | 25 | −794.41606 | −0.327 | 0.7098 |
| VASP | r2scan+rvv10 | 600 | Hg24Tl8 | 33.237 | 14 | −1584.56537 | −1.792 | 0.8033 |
| VASP | r2scan+rvv10 | 600 | Hg12Tl4 | 28.295 | 36 | −794.32147 | −1.035 | 0.5348 |
| VASP | r2scan+rvv10 | 600 | Hg18Tl6 | 27.055 | 16 | −1192.40663 | −0.505 | 0.4122 |
| VASP | r2scan+rvv10 | 600 | Hg12Tl4 | 27.291 | 25 | −794.32012 | −0.061 | 0.8487 |
| VASP | r2scan+rvv10 | 600 | Hg24Tl8 | 26.584 | 14 | −1589.37553 | 0.412 | 0.5193 |
| VASP | r2scan+rvv10 | 600 | Hg12Tl4 | 31.968 | 36 | −791.60315 | 0.007 | 1.2417 |
| VASP | r2scan+rvv10 | 600 | Hg18Tl6 | 28.672 | 16 | −1191.74559 | −1.629 | 0.4290 |
| VASP | r2scan+rvv10 | 600 | Hg12Tl4 | 32.299 | 25 | −792.21921 | −1.192 | 1.7445 |
| VASP | r2scan+rvv10 | 600 | Hg24Tl8 | 32.436 | 14 | −1584.49084 | −1.327 | 1.2246 |
| VASP | r2scan+rvv10 | 600 | Hg12Tl4 | 29.625 | 36 | −792.43270 | 0.466 | 1.4384 |
